# A pull to the peak of the stress for Au: GeRh8Au3

Its self-consistent runs, the preliminary ones and those for corrections included. Energies and band edges depend on the cutoff and k-points, and different programs and functionals share no zero
| Program | Functional | Cutoff (eV) | Cell | Å³/atom | k-points | Energy (eV) | Pressure (GPa) | Largest force (eV/Å) |
| --- | --- | --- | --- | --- | --- | --- | --- | --- |
| Our DFT code | r2scan+rvv10 | 500 | Au1 | 17.226 | 165 | −13160.47395 | −0.000 | 0.0000 |
| Our DFT code | r2scan+rvv10 | 500 | Au1 | 17.226 | 364 | −13160.47307 | −0.001 | 0.0000 |
| Our DFT code | r2scan+rvv10 | 500 | Au1 | 17.301 | 1639 | −13160.47633 | −0.685 | 0.0000 |
| Our DFT code | r2scan+rvv10 | 500 | Au1 | 17.547 | 1639 | −13160.47372 | −2.910 | 0.0000 |
| Our DFT code | r2scan+rvv10 | 500 | Au1 | 17.247 | 1639 | −13160.47641 | −0.167 | 0.0000 |
| Our DFT code | r2scan+rvv10 | 500 | Au1 | 17.250 | 1639 | −13160.47641 | −0.198 | 0.0000 |
| Our DFT code | r2scan+rvv10 | 500 | Au1 | 17.309 | 1639 | −13160.47174 | −0.615 | 0.0000 |
| Our DFT code | r2scan+rvv10 | 500 | Au1 | 17.319 | 1639 | −13160.47175 | −0.711 | 0.0000 |
| Our DFT code | r2scan+rvv10 | 500 | Au1 | 17.381 | 1639 | −13160.45911 | −0.650 | 0.0000 |
| Our DFT code | r2scan+rvv10 | 500 | Au1 | 17.466 | 1639 | −13160.45932 | −1.464 | 0.0000 |
| Our DFT code | r2scan+rvv10 | 500 | Au1 | 17.459 | 1639 | −13160.45932 | −1.401 | 0.0000 |
| Our DFT code | r2scan+rvv10 | 500 | Au1 | 17.568 | 1639 | −13160.43677 | −1.219 | 0.0000 |
| Our DFT code | r2scan+rvv10 | 500 | Au1 | 17.698 | 1639 | −13160.43726 | −2.432 | 0.0000 |
| Our DFT code | r2scan+rvv10 | 500 | Au1 | 17.689 | 1639 | −13160.43727 | −2.346 | 0.0000 |
| Our DFT code | r2scan+rvv10 | 500 | Au1 | 17.894 | 1639 | −13160.40372 | −2.482 | 0.0000 |
| Our DFT code | r2scan+rvv10 | 500 | Au1 | 17.988 | 1639 | −13160.40401 | −3.328 | 0.0000 |
| Our DFT code | r2scan+rvv10 | 500 | Au1 | 18.269 | 1639 | −13160.36170 | −3.531 | 0.0000 |
| Our DFT code | r2scan+rvv10 | 500 | Au1 | 18.324 | 1639 | −13160.36180 | −4.000 | 0.0000 |
| Our DFT code | r2scan+rvv10 | 500 | Au1 | 18.642 | 1639 | −13160.31303 | −3.999 | 0.0000 |
| Our DFT code | r2scan+rvv10 | 500 | Au1 | 18.709 | 1639 | −13160.31317 | −4.547 | 0.0000 |
| Our DFT code | r2scan+rvv10 | 500 | Au1 | 19.081 | 1639 | −13160.26027 | −4.496 | 0.0000 |
| Our DFT code | r2scan+rvv10 | 500 | Au1 | 19.129 | 1639 | −13160.26034 | −4.868 | 0.0000 |
| Our DFT code | r2scan+rvv10 | 500 | Au1 | 19.537 | 1639 | −13160.20489 | −4.726 | 0.0000 |
| Our DFT code | r2scan+rvv10 | 500 | Au1 | 19.578 | 1639 | −13160.20494 | −5.029 | 0.0000 |
| Our DFT code | r2scan+rvv10 | 500 | Au1 | 20.018 | 1639 | −13160.14945 | −4.798 | 0.0000 |
| Our DFT code | r2scan+rvv10 | 500 | Au1 | 20.038 | 1639 | −13160.14946 | −4.936 | 0.0000 |
| Our DFT code | r2scan+rvv10 | 500 | Au1 | 20.491 | 1639 | −13160.09638 | −4.634 | 0.0000 |
| Our DFT code | r2scan+rvv10 | 500 | Au1 | 19.354 | 1639 | −13160.23288 | −5.003 | 0.0000 |
